# Phonons of S22 in DFT: TlPd2Cl5

Calculated with VASP (r²SCAN+rVV10) and phonopy.

## The displacements

| Run | Atom | Displacement (Å) | Energy above the undisplaced cell (meV) | Restoring force over displacement (eV/Å²) | Electronic steps |
| --- | --- | --- | --- | --- | --- |
| 1 | Cl 1 | 0.0072 −0.0056 0.0178 | 1.01 | 5.273 | 9 |
| 2 | Cl 1 | 0.0156 −0.0125 −0.0001 | 2.00 | 10.299 | 11 |
| 3 | Cl 1 | 0.0176 0.0095 −0.0002 | 1.50 | 7.013 | 11 |
| 4 | Cl 4 | 0.0072 −0.0056 0.0178 | 1.00 | 4.602 | 9 |
| 5 | Cl 4 | 0.0156 −0.0125 −0.0001 | 1.32 | 6.488 | 11 |
| 6 | Cl 4 | 0.0176 0.0095 −0.0002 | 1.79 | 8.094 | 11 |
| 7 | Cl 7 | 0.0072 −0.0056 0.0178 | 2.00 | 9.438 | 11 |
| 8 | Cl 7 | 0.0156 −0.0125 −0.0001 | 1.20 | 5.842 | 11 |
| 9 | Cl 7 | 0.0176 0.0095 −0.0002 | 1.08 | 5.113 | 11 |
| 10 | Cl 13 | 0.0072 −0.0056 0.0178 | 1.08 | 4.754 | 11 |
| 11 | Cl 13 | 0.0156 −0.0125 −0.0001 | 0.63 | 2.654 | 11 |
| 12 | Cl 13 | 0.0176 0.0095 −0.0002 | 0.89 | 4.929 | 11 |
| 13 | Cl 19 | 0.0072 −0.0056 0.0178 | 1.48 | 8.012 | 11 |
| 14 | Cl 19 | 0.0156 −0.0125 −0.0001 | 1.12 | 6.018 | 11 |
| 15 | Cl 19 | 0.0176 0.0095 −0.0002 | 2.02 | 9.822 | 10 |
| 16 | Pd 31 | 0.0072 −0.0056 0.0178 | 2.12 | 10.579 | 11 |
| 17 | Pd 31 | 0.0156 −0.0125 −0.0001 | 2.03 | 10.144 | 11 |
| 18 | Pd 31 | 0.0176 0.0095 −0.0002 | 2.24 | 11.171 | 11 |
| 19 | Pd 34 | 0.0072 −0.0056 0.0178 | 3.46 | 17.917 | 11 |
| 20 | Pd 34 | 0.0156 −0.0125 −0.0001 | 2.39 | 12.530 | 11 |
| 21 | Pd 34 | 0.0176 0.0095 −0.0002 | 3.12 | 16.086 | 11 |
| 22 | Pd 40 | 0.0072 −0.0056 0.0178 | 1.54 | 7.635 | 11 |
| 23 | Pd 40 | 0.0156 −0.0125 −0.0001 | 3.43 | 17.117 | 11 |
| 24 | Pd 40 | 0.0176 0.0095 −0.0002 | 3.49 | 17.411 | 11 |
| 25 | Tl 43 | 0.0072 −0.0056 0.0178 | 0.25 | 1.082 | 9 |
| 26 | Tl 43 | 0.0156 −0.0125 −0.0001 | 0.25 | 0.996 | 11 |
| 27 | Tl 43 | 0.0176 0.0095 −0.0002 | 0.28 | 1.322 | 11 |
| 28 | Cl 1 | −0.0072 0.0056 −0.0178 | 1.10 | 5.205 | 11 |
| 29 | Cl 1 | −0.0156 0.0125 0.0001 | 1.97 | 9.576 | 9 |
| 30 | Cl 1 | −0.0176 −0.0095 0.0002 | 1.38 | 7.339 | 11 |
| 31 | Cl 4 | −0.0072 0.0056 −0.0178 | 0.83 | 4.517 | 11 |
| 32 | Cl 4 | −0.0156 0.0125 0.0001 | 1.25 | 6.310 | 11 |
| 33 | Cl 4 | −0.0176 −0.0095 0.0002 | 1.52 | 8.418 | 11 |
| 34 | Cl 7 | −0.0072 0.0056 −0.0178 | 1.92 | 10.142 | 11 |
| 35 | Cl 7 | −0.0156 0.0125 0.0001 | 1.18 | 6.020 | 11 |
| 36 | Cl 7 | −0.0176 −0.0095 0.0002 | 1.01 | 5.237 | 9 |
| 37 | Cl 13 | −0.0072 0.0056 −0.0178 | 0.85 | 4.839 | 11 |
| 38 | Cl 13 | −0.0156 0.0125 0.0001 | 0.43 | 2.638 | 11 |
| 39 | Cl 13 | −0.0176 −0.0095 0.0002 | 1.07 | 4.860 | 10 |
| 40 | Cl 19 | −0.0072 0.0056 −0.0178 | 1.59 | 7.310 | 11 |
| 41 | Cl 19 | −0.0156 0.0125 0.0001 | 1.24 | 5.734 | 11 |
| 42 | Cl 19 | −0.0176 −0.0095 0.0002 | 2.01 | 10.314 | 11 |
| 43 | Pd 34 | −0.0072 0.0056 −0.0178 | 3.70 | 17.829 | 11 |
| 44 | Pd 34 | −0.0156 0.0125 0.0001 | 2.63 | 12.551 | 11 |
| 45 | Pd 34 | −0.0176 −0.0095 0.0002 | 3.34 | 16.220 | 9 |
| 46 | Tl 43 | −0.0072 0.0056 −0.0178 | 0.18 | 1.056 | 11 |
| 47 | Tl 43 | −0.0156 0.0125 0.0001 | 0.15 | 0.970 | 11 |
| 48 | Tl 43 | −0.0176 −0.0095 0.0002 | 0.26 | 1.329 | 11 |
| 49 | Pd 31 | −0.0072 0.0056 −0.0178 | 2.12 | 10.577 | 11 |
| 50 | Pd 31 | −0.0156 0.0125 0.0001 | 2.03 | 10.148 | 11 |
| 51 | Pd 31 | −0.0176 −0.0095 0.0002 | 2.24 | 11.174 | 9 |
| 52 | Pd 40 | −0.0072 0.0056 −0.0178 | 1.54 | 7.635 | 11 |
| 53 | Pd 40 | −0.0156 0.0125 0.0001 | 3.43 | 17.117 | 11 |
| 54 | Pd 40 | −0.0176 −0.0095 0.0002 | 3.50 | 17.418 | 10 |

## The run that the report quotes

```
DAV:   3    -0.780390932086E+03   -0.11993E-01   -0.13211E-01  7720   0.188E+00    0.292E+00
DAV:   4    -0.780398289578E+03   -0.73575E-02   -0.55808E-02  8304   0.112E+00    0.532E-01
DAV:   5    -0.780396570399E+03    0.17192E-02   -0.97778E-03  7800   0.794E-01    0.196E-01
DAV:   6    -0.780396748642E+03   -0.17824E-03   -0.28075E-03  8272   0.265E-01    0.117E-01
DAV:   7    -0.780396722991E+03    0.25651E-04   -0.36721E-04  8432   0.117E-01    0.471E-02
DAV:   8    -0.780396736895E+03   -0.13904E-04   -0.83059E-05  7928   0.337E-02    0.240E-02
DAV:   9    -0.780396738296E+03   -0.14016E-05   -0.76563E-06  4896   0.211E-02
   1 F= -.78039674E+03 E0= -.78039674E+03  d E =-.113544E-25
```

```
  FREE ENERGIE OF THE ION-ELECTRON SYSTEM (eV)
  ---------------------------------------------------
  free  energy   TOTEN  =      -780.39673830 eV

  energy  without entropy=     -780.39673830  energy(sigma->0) =     -780.39673830
 POSITION                                       TOTAL-FORCE (eV/Angst)
 -----------------------------------------------------------------------------------
      6.09803     -4.33414      8.93048        -0.002282     -0.006141      0.002228
     12.67908     -4.40195      8.86596        -0.076580     -0.030015      0.046325
     19.26014     -4.46977      8.80143        -0.002053     -0.005329      0.002221
     17.58372     -0.06837      5.92870        -0.006179     -0.006032     -0.003729
     12.50431     -6.42425      6.00305        -0.006518     -0.007061     -0.002991
     11.00267     -0.00056      5.99322        -0.006152     -0.005669     -0.003708
      8.97166     -2.55650      2.97840        -0.085567     -0.001746     -0.047531
     15.55272     -2.62432      2.91388        -0.001708      0.000099     -0.005054
     14.05108      3.79938      2.90404        -0.001797     -0.001284     -0.004496
     12.36807     -3.00354      2.79524         0.005389      0.006082      0.003609
     10.86643      3.42016      2.78541         0.006464      0.006176      0.003423
      5.78701     -2.93572      2.85976        -0.088048     -0.042568      0.069205
     10.97766     -3.30954      5.65617         0.001815      0.008079     -0.002786
     17.55872     -3.37735      5.59165         0.001533      0.008847     -0.004020
      4.39660     -3.24173      5.72069         0.001304      0.006848     -0.005071
      9.31965     -6.80347      5.88442         0.001691      0.000969      0.004795
      7.81801     -0.37978      5.87459         0.001572      0.000554      0.004820
     14.39907     -0.44759      5.81007         0.002134      0.001215      0.004403
      9.35204     -4.44688      8.79614        -0.054324     -0.014486     -0.014901
     15.93309     -4.51469      8.73161         0.000714     -0.006004      0.004405
     14.43145      1.90901      8.72178         0.001355     -0.005692      0.004230
      8.93928     -4.91310      0.06668        -0.000354      0.008074     -0.003463
      7.43764      1.51060      0.05685        -0.001413      0.005764     -0.004180
     14.01870      1.44278     -0.00767        -0.001354      0.003445     -0.002263
      4.11059      1.46567     -0.01297         0.002015      0.006497     -0.002259
     10.69165      1.39786     -0.07749         0.002155      0.005700     -0.002393
     17.27271      1.33005     -0.14201         0.001374      0.001330     -0.003373
     18.97413      0.23763      3.06777        -0.001039     -0.007482      0.003691
      5.81201      0.37326      3.19682        -0.002503     -0.007539      0.005185
     12.39307      0.30544      3.13229        -0.000111     -0.008054      0.003954
     18.26642     -1.56986      4.32971        -0.000341     -0.000242      0.000256
      5.10431     -1.43423      4.45875         0.001945      0.008132     -0.002342
     11.68537     -1.50205      4.39423        -0.001717     -0.001357     -0.000539
      7.35840     -2.18670      1.38462         0.333822      0.074866     -0.034022
     13.95706     -2.24502      1.31989         0.006050     -0.000907      0.003860
     12.45542      4.17868      1.31006         0.006180     -0.001290      0.004088
     10.91532     -7.18277      7.47841        -0.005161      0.001451     -0.004399
      9.41368     -0.75907      7.46857        -0.006527      0.001213     -0.003976
     15.99473     -0.82689      7.40405        -0.006990      0.001414     -0.003964
     10.62241     -3.31357     -0.09187        -0.006234     -0.000352      0.002094
      9.12077      3.11013     -0.10170         0.000153     -0.000806     -0.000027
      4.04135     -3.24575     -0.02735        -0.011949      0.006030     -0.008456
     10.53181     -5.75027      3.18613        -0.002152      0.003886     -0.000652
      9.03017      0.67342      3.17630        -0.001622     -0.002367     -0.002146
     15.61123      0.60561      3.11178        -0.003233     -0.000704     -0.000277
      7.75950     -3.60970      5.67669         0.005068      0.000637     -0.002717
     14.34056     -3.67752      5.61217         0.000324     -0.002195      0.002384
     12.83892      2.74618      5.60233         0.000850     -0.001985      0.000559
 -----------------------------------------------------------------------------------
    total drift:                                0.000627      0.000218      0.000434
```

## Frequencies at the wave vectors that the supercell holds, in THz

(0.333, 0.333, −0.333): 0.67 0.82 0.90 0.93 1.21 1.26 1.42 1.64 1.75 1.96 2.03 2.17 2.32 2.47 2.63 2.85 2.91 2.95 3.26 3.48 3.50 3.65 3.81 4.14 4.24 4.41 4.69 4.85 4.92 5.05 5.45 5.55 7.46 7.78 7.84 8.36 8.58 8.61 8.84 8.95 9.30 9.65 9.72 9.96 10.02 10.13 10.42 10.64

Further known sources of error: the phonons' missing dipole–dipole term.
